# A swap for S1: Be3V3Cu2IO12

Its self-consistent runs, the preliminary ones and those for corrections included. Energies and band edges depend on the cutoff and k-points, and different programs and functionals share no zero. A gap that is reported also takes in k-points off these meshes
| Program | Functional | Cutoff (eV) | Cell | Å³/atom | k-points | Energy (eV) | Band edges on its mesh (eV) | Pressure (GPa) | Largest force (eV/Å) |
| --- | --- | --- | --- | --- | --- | --- | --- | --- | --- |
| Our DFT code | r2scan+rvv10 (spin) | 500 | Cu4Be6V6O24I2 | 13.479 | 10 | −73297.25242 | 4.7541 5.7300 | −0.076 | 0.0539 |
| Our DFT code | r2scan+rvv10 (spin) | 500 | Cu4Be6V6O24I2 | 13.482 | 15 | −73297.25467 | 4.7450 5.7108 | −0.006 | 0.0058 |
| Our DFT code | r2scan+rvv10 (spin) | 500 | Cu4Be6V6O24I2 | 13.482 | 28 | −73297.25446 | 4.7553 5.7108 | −0.005 | 0.0058 |
| Our DFT code | r2scan+rvv10 (spin) | 500 | Cu8Be12V12O48I4 | 13.482 | 8 | −146593.17679 | 4.8007 5.6668 | 0.452 | 0.0117 |
| Our DFT code | r2scan+rvv10 (spin) | 500 | Cu8Be12V12O48I4 | 13.482 | 8 | −146593.21477 | 4.8031 5.6642 | 0.423 | 0.1817 |
| Our DFT code | r2scan+rvv10 (spin) | 500 | Cu8Be12V12O48I4 | 13.482 | 8 | −146593.22413 | 4.8055 5.6632 | 0.439 | 0.0209 |
| Our DFT code | r2scan+rvv10 (spin) | 500 | Cu4Be6V6O24I2 | 13.482 | 10 | −73297.25453 | 4.7553 5.7108 | −0.006 | 0.0058 |
| Our DFT code | r2scan+rvv10 (spin) | 500 | Cu4Be6V6O24I2 | 13.482 | 28 | −73297.25446 | 4.7553 5.7108 |  |  |
| Our DFT code | r2scan+rvv10 (spin) | 500 | Cu8Be12V12O48I4 | 13.482 | 8 | −146592.94481 | 5.0361 5.4898 | 0.670 | 0.0202 |
| Our DFT code | r2scan+rvv10 (spin) | 500 | Cu8Be12V12O48I4 | 13.482 | 8 | −146592.92910 | 4.9864 5.4534 | 0.667 | 0.0484 |
| Our DFT code | r2scan+rvv10 (spin) | 500 | Cu8Be12V12O48I4 | 13.482 | 8 | −146592.94481 | 5.0361 5.4897 | 0.670 | 0.0202 |
| Our DFT code | r2scan+rvv10 (spin) | 500 | Cu8V12Be12O48I4 | 13.482 | 8 | −146592.01721 | 4.8542 5.6608 | 0.389 | 0.0215 |
| Our DFT code | r2scan+rvv10 (spin) | 500 | Cu8V12Be12O48I4 | 13.482 | 8 | −146592.01721 | 4.8541 5.6608 | 0.389 | 0.0215 |
| Our DFT code | r2scan+rvv10 (spin) | 500 | Cu8Be12V12O48I4 | 13.482 | 18 | −146593.22399 | 4.8056 5.6631 | 0.439 | 0.0209 |
| Our DFT code | r2scan+rvv10 (spin) | 500 | Cu8Be12V12O48I4 | 13.482 | 8 | −146594.50916 | 4.7543 5.7116 | 0.003 | 0.0112 |
